# Optical properties: K3Na7Li8Si6O3F36, polymorph S15

The nominal charges in K3Na7Li8Si6O3F36 are K +1, Na +1, Li +1, Si +4, O -2 and F -1.

Optical properties of K3Na7Li8Si6O3F36 in polymorph S15
Structure: S15 (P1), 63 atoms
Method: independent electrons in r²SCAN+rVV10, shifted by 1.33 eV to HSE06's gap
Left out: excitons, local fields (not in the ±; a field response has them), transitions that need a phonon, spin–orbit coupling in the spectrum, bands over 27 eV up
Not converged: absorption just above the edge, and so its onset


VASP, diagonal of the static dielectric tensor before the shift (principal values and birefringence use the whole tensor)
     E(ev)        X           Y           Z
    0.000000    1.798315    1.800481    1.801808

VASP, HSE06's levels at the band edges (eV)
 k-point     1 :       0.0000    0.0000    0.0000
  band No.  band energies     occupation
    196      -1.0676      2.00000
    197      -0.9739      2.00000
    198       6.9843      0.00000
    199       8.6243      0.00000

Direct transitions in r²SCAN+rVV10, with oscillator strengths f along x, y, z
lowest: 6.630 eV at Γ, (O p 71% and F p 28%) → (K s 31%, F s 29%, Na s 19% and Si s 12%), f = 0.0091, 0.0122, 0.0076
lowest with f ≥ 0.05: 7.790 eV at Γ, (F p 98%) → (K s 31%, F s 29%, Na s 19% and Si s 12%), f = 0.0038, 0.0090, 0.0515

Colour of daylight after 10 µm (CIELAB)
after the shift: L* 100, a* 0, b* 0
with no shift: L* 100, a* 0, b* 0

Values (± is the change between k-meshes, and at least the last digit)
Gap in r²SCAN+rVV10 (eV): 6.63
Gap in HSE06 (eV): 7.96 ± 0.01
Least direct gap after the shift (eV): 7.96 ± 0.01
Mean electronic permittivity after the shift: 1.74 ± 0.01
Most that the missing bands could add to it, by the sum rule: 0.62
Mean permittivity with no shift: 1.80
Mean index at 589 nm: 1.324 ± 0.001
Birefringence at 589 nm without local fields: 0.003 ± 0.001
Abbe number: 108 ± 1
Energy at which absorption first reaches 1 per µm (eV): 8.91 ± 0.24
Absorption 0.5 eV above the least direct gap (1/µm): 0.6 ± 0.2
Exciton's radius in the hydrogen model (Å): 1.5 (under the model's least radius, 8; binding: no value)



Wall time and hardware
Rough PBE steps, only to start the orbitals (for the spectrum), in VASP at 600 eV, 63 atoms of S15 (P1), 8 k-points, 256 bands: 401 s on 16 CPU cores (AMD EPYC)
r²SCAN+rVV10, self-consistent (for the spectrum), in VASP at 600 eV, 63 atoms of S15 (P1), 8 k-points, 256 bands: 713 s on 16 CPU cores (AMD EPYC)
r²SCAN+rVV10, dielectric function at the held density (for the spectrum), in VASP at 600 eV, 63 atoms of S15 (P1), 8 k-points, 416 bands: 808 s on 16 CPU cores (AMD EPYC)
r²SCAN+rVV10, dielectric function at the held density (for the spectrum), in VASP at 600 eV, 63 atoms of S15 (P1), 19 k-points, 416 bands: 1777 s on 16 CPU cores (AMD EPYC)
r²SCAN+rVV10, dipoles at single k-points at the held density (for the spectrum), in VASP at 600 eV, 63 atoms of S15 (P1), 1 k-point, 272 bands: 163 s on 16 CPU cores (AMD EPYC)
Rough PBE steps, only to start the orbitals (for HSE06's gap), in VASP at 500 eV, 63 atoms of S15 (P1), 8 k-points, 254 bands: 254 s on 16 CPU cores (Intel(R) Xeon(R) Processor @ 2.80GHz)
r²SCAN, self-consistent (for HSE06's gap), in VASP at 500 eV, 63 atoms of S15 (P1), 8 k-points, 254 bands: 404 s on 16 CPU cores (Intel(R) Xeon(R) Processor @ 2.80GHz)
r²SCAN, continued with the band edges' points (for HSE06's gap), in VASP at 500 eV, 63 atoms of S15 (P1), 8 k-points, 254 bands: 359 s on 16 CPU cores (Intel(R) Xeon(R) Processor @ 2.80GHz)
HSE06, self-consistent from converged r²SCAN orbitals (for HSE06's gap), in VASP at 500 eV, 63 atoms of S15 (P1), 8 k-points, 208 bands: 4846 s on 16 CPU cores (Intel(R) Xeon(R) Processor @ 2.80GHz)
Rough PBE steps, only to start the orbitals (for the error bar of HSE06's gap), in VASP at 500 eV, 63 atoms of S15 (P1), 2 k-points, 254 bands: 219 s on 16 CPU cores (AMD EPYC)
r²SCAN, self-consistent (for the error bar of HSE06's gap), in VASP at 500 eV, 63 atoms of S15 (P1), 2 k-points, 254 bands: 283 s on 16 CPU cores (AMD EPYC)
r²SCAN, continued with the band edges' points (for the error bar of HSE06's gap), in VASP at 500 eV, 63 atoms of S15 (P1), 2 k-points, 254 bands: 232 s on 16 CPU cores (AMD EPYC)
HSE06, self-consistent from converged r²SCAN orbitals (for the error bar of HSE06's gap), in VASP at 500 eV, 63 atoms of S15 (P1), 2 k-points, 208 bands: 585 s on 16 CPU cores (AMD EPYC)

Further known sources of error: the limited number of empty bands.
